# A shear to the peak of the stress for S20: Os5Pd3

Its self-consistent runs, the preliminary ones and those for corrections included. Energies and band edges depend on the cutoff and k-points, and different programs and functionals share no zero
| Program | Functional | Cutoff (eV) | Cell | Å³/atom | k-points | Energy (eV) | Pressure (GPa) | Largest force (eV/Å) |
| --- | --- | --- | --- | --- | --- | --- | --- | --- |
| Our DFT code | r2scan+rvv10 | 500 | Os5Pd3 | 14.198 | 44 | −77926.06226 | −0.002 | 0.0009 |
| Our DFT code | r2scan+rvv10 | 500 | Os5Pd3 | 14.198 | 85 | −77926.05693 | −0.001 | 0.0372 |
| Our DFT code | r2scan+rvv10 | 500 | Os5Pd3 | 14.198 | 201 | −77926.05050 | 0.019 | 0.0008 |
| Our DFT code | r2scan+rvv10 | 500 | Os5Pd3 | 14.340 | 364 | −77926.03308 | −3.146 | 0.0020 |
| Our DFT code | r2scan+rvv10 | 500 | Os5Pd3 | 14.340 | 201 | −77926.02787 | −3.129 | 0.0007 |
| Our DFT code | r2scan+rvv10 | 500 | Os5Pd3 | 14.340 | 201 | −77926.03246 | −2.757 | 0.0006 |
| Our DFT code | r2scan+rvv10 | 500 | Os5Pd3 | 14.199 | 364 | −77926.05079 | 0.005 | 0.0022 |
| Our DFT code | r2scan+rvv10 | 500 | Os5Pd3 | 14.199 | 364 | −77926.05079 | −0.008 | 0.0013 |
| Our DFT code | r2scan+rvv10 | 500 | Os5Pd3 | 14.199 | 364 | −77926.05078 | 0.006 | 0.0009 |
| Our DFT code | r2scan+rvv10 | 500 | Os5Pd3 | 14.199 | 364 | −77926.05079 | −0.001 | 0.0012 |
| Our DFT code | r2scan+rvv10 | 500 | Os5Pd3 | 14.201 | 364 | −77925.96543 | 0.524 | 0.0012 |
| Our DFT code | r2scan+rvv10 | 500 | Os5Pd3 | 14.216 | 364 | −77925.96686 | 0.274 | 0.0022 |
| Our DFT code | r2scan+rvv10 | 500 | Os5Pd3 | 14.224 | 364 | −77925.96693 | 0.092 | 0.0017 |
| Our DFT code | r2scan+rvv10 | 500 | Os5Pd3 | 14.228 | 364 | −77925.96696 | −0.004 | 0.0020 |
| Our DFT code | r2scan+rvv10 | 500 | Os5Pd3 | 14.267 | 364 | −77926.04387 | −1.419 | 0.0031 |
| Our DFT code | r2scan+rvv10 | 500 | Os5Pd3 | 14.210 | 364 | −77926.05038 | −0.287 | 0.0060 |
| Our DFT code | r2scan+rvv10 | 500 | Os5Pd3 | 14.196 | 364 | −77926.05058 | 0.016 | 0.0054 |
| Our DFT code | r2scan+rvv10 | 500 | Os5Pd3 | 14.197 | 364 | −77926.05058 | −0.001 | 0.0053 |
| Our DFT code | r2scan+rvv10 | 500 | Os5Pd3 | 14.214 | 364 | −77926.02166 | −0.085 | 0.0012 |
| Our DFT code | r2scan+rvv10 | 500 | Os5Pd3 | 14.211 | 364 | −77926.02171 | −0.040 | 0.0012 |
| Our DFT code | r2scan+rvv10 | 500 | Os5Pd3 | 14.210 | 364 | −77926.02171 | −0.009 | 0.0018 |
| Our DFT code | r2scan+rvv10 | 500 | Os5Pd3 | 14.248 | 364 | −77926.04139 | −1.010 | 0.0066 |
| Our DFT code | r2scan+rvv10 | 500 | Os5Pd3 | 14.208 | 201 | −77926.04621 | −0.191 | 0.0028 |
| Our DFT code | r2scan+rvv10 | 500 | Os5Pd3 | 14.198 | 201 | −77926.04645 | −0.001 | 0.0048 |
| Our DFT code | r2scan+rvv10 | 500 | Os5Pd3 | 14.198 | 201 | −77926.04645 | −0.002 | 0.0051 |
| Our DFT code | r2scan+rvv10 | 500 | Os5Pd3 | 14.219 | 364 | −77925.99743 | −0.020 | 0.0020 |
| Our DFT code | r2scan+rvv10 | 500 | Os5Pd3 | 14.218 | 364 | −77925.99744 | −0.001 | 0.0032 |
| Our DFT code | r2scan+rvv10 | 500 | Os5Pd3 | 14.240 | 364 | −77925.91741 | 0.109 | 0.0025 |
| Our DFT code | r2scan+rvv10 | 500 | Os5Pd3 | 14.245 | 364 | −77925.91738 | 0.018 | 0.0013 |
